# Phonons of V2O5 in DFT: KV12Ag2Au9O36

Calculated with VASP (r²SCAN+rVV10) and phonopy.

## The displacements

| Run | Atom | Displacement (Å) | Energy above the undisplaced cell (meV) | Restoring force over displacement (eV/Å²) | Electronic steps |
| --- | --- | --- | --- | --- | --- |
| 1 | O 1 | 0.0077 0.0000 0.0184 | 8.40 | 44.878 | 16 |
| 2 | O 1 | 0.0200 0.0000 0.0000 | 0.16 | 3.999 | 15 |
| 3 | O 1 | 0.0000 0.0200 0.0000 | 0.37 | 4.288 | 15 |
| 4 | O 25 | 0.0077 0.0000 0.0184 | 1.39 | 10.084 | 15 |
| 5 | O 25 | 0.0200 0.0000 0.0000 | 4.71 | 26.701 | 15 |
| 6 | O 25 | 0.0000 0.0200 0.0000 | 1.82 | 11.973 | 15 |
| 7 | O 49 | 0.0048 0.0157 0.0115 | 3.82 | 22.212 | 15 |
| 8 | O 49 | 0.0200 0.0000 0.0000 | −0.27 | 3.340 | 15 |
| 9 | V 61 | 0.0077 0.0000 0.0184 | 9.86 | 52.276 | 15 |
| 10 | V 61 | 0.0200 0.0000 0.0000 | 4.44 | 25.425 | 15 |
| 11 | V 61 | 0.0000 0.0200 0.0000 | 5.72 | 31.532 | 15 |
| 12 | O 1 | −0.0077 0.0000 −0.0184 | 7.50 | 41.072 | 16 |
| 13 | O 1 | −0.0200 0.0000 0.0000 | 0.17 | 3.990 | 15 |
| 14 | O 1 | 0.0000 −0.0200 0.0000 | −0.03 | 4.368 | 15 |
| 15 | O 25 | −0.0077 0.0000 −0.0184 | 1.34 | 9.876 | 15 |
| 16 | O 25 | −0.0200 0.0000 0.0000 | 4.71 | 26.697 | 15 |
| 17 | O 25 | 0.0000 −0.0200 0.0000 | 1.55 | 11.186 | 15 |
| 18 | O 49 | −0.0048 −0.0157 −0.0115 | 4.02 | 23.367 | 15 |
| 19 | O 49 | −0.0200 0.0000 0.0000 | −0.27 | 3.328 | 15 |
| 20 | V 61 | −0.0077 0.0000 −0.0184 | 10.62 | 56.530 | 16 |
| 21 | V 61 | −0.0200 0.0000 0.0000 | 4.45 | 25.350 | 15 |
| 22 | V 61 | 0.0000 −0.0200 0.0000 | 5.18 | 29.372 | 15 |

## The run that the report quotes

```
DAV:  10    -0.935460448408E+03   -0.16425E-05   -0.17382E-03 13080   0.230E-01    0.101E-01
DAV:  11    -0.935460350714E+03    0.97694E-04   -0.34142E-04 12376   0.121E-01    0.423E-02
DAV:  12    -0.935460327778E+03    0.22936E-04   -0.59155E-05  9720   0.543E-02    0.242E-02
DAV:  13    -0.935460322723E+03    0.50554E-05   -0.10839E-05  6312   0.252E-02    0.163E-02
DAV:  14    -0.935460317877E+03    0.48464E-05   -0.49514E-06  5296   0.217E-02    0.104E-02
DAV:  15    -0.935460314314E+03    0.35623E-05   -0.64499E-06  5472   0.185E-02    0.594E-03
DAV:  16    -0.935460314208E+03    0.10661E-06   -0.33888E-06  5120   0.179E-02
   1 F= -.93546031E+03 E0= -.93546031E+03  d E =-.114581E-22
```

```
  FREE ENERGIE OF THE ION-ELECTRON SYSTEM (eV)
  ---------------------------------------------------
  free  energy   TOTEN  =      -935.46031421 eV

  energy  without entropy=     -935.46031421  energy(sigma->0) =     -935.46031421
 POSITION                                       TOTAL-FORCE (eV/Angst)
 -----------------------------------------------------------------------------------
     12.37731      4.08615      4.28918        -0.022403      0.011283     -0.932260
      8.84093      4.08615      4.28918         0.003742     -0.007306     -0.008293
      5.30456      4.08615      4.28918         0.002746     -0.005383     -0.024003
      1.76819      4.08615      0.06450         0.002255     -0.007094      0.004486
      8.84093      4.08615      0.06450        -0.002176     -0.007161      0.044624
      5.30456      4.08615      0.06450         0.000499     -0.008276     -0.013498
      3.53637      1.69421      8.38486         0.000045      0.005189      0.016133
     10.60912      1.69421      8.38486        -0.000685      0.007142      0.006786
      7.07275      1.69421      8.38486         0.000350      0.007873      0.013695
      3.53637      1.69421      4.16018        -0.003815      0.010240      0.012748
     10.60912      1.69421      4.16018         0.002998      0.012215      0.022588
      7.07275      1.69421      4.16018         0.000285      0.007265      0.009674
     12.37731      7.47458      4.28918        -0.000041      0.012060     -0.019846
      8.84093      7.47458      4.28918         0.000642      0.006734     -0.011399
      5.30456      7.47458      4.28918        -0.000096      0.007500     -0.013847
      1.76819      7.47458      0.06450         0.000654      0.006760     -0.005998
      8.84093      7.47458      0.06450        -0.000176      0.008054     -0.008963
      5.30456      7.47458      0.06450        -0.000075      0.007227     -0.009450
      3.53637      9.86652      8.38486         0.000072     -0.008165      0.013813
     10.60912      9.86652      8.38486        -0.000198     -0.007026      0.011728
      7.07275      9.86652      8.38486        -0.000266     -0.007471      0.011941
      3.53637      9.86652      4.16018        -0.000125     -0.006950      0.007824
     10.60912      9.86652      4.16018        -0.000200     -0.006907      0.009000
      7.07275      9.86652      4.16018        -0.000028     -0.007469      0.010100
     12.37731      2.09633      6.35171        -0.024788      0.024906     -0.043706
      8.84094      2.09633      6.35171         0.009374      0.001508     -0.002618
      5.30456      2.09633      6.35171         0.012576     -0.010674      0.002722
      1.76819      2.09633      2.12703         0.000011      0.001680      0.005484
      8.84093      2.09633      2.12703         0.006046     -0.009322      0.002686
      5.30456      2.09633      2.12703        -0.006214     -0.004994     -0.000885
      3.53637      3.68404      6.32234        -0.080351      0.019608     -0.064996
     10.60912      3.68404      6.32234        -0.003501      0.021175     -0.047178
      7.07275      3.68404      6.32234         0.023846      0.000543      0.004129
      3.53637      3.68404      2.09766        -0.011217      0.004587      0.008730
     10.60912      3.68404      2.09766         0.022646      0.002850      0.012657
      7.07275      3.68404      2.09766        -0.011497      0.002663      0.001529
     12.37731      9.46440      6.35171        -0.003380      0.007102      0.001217
      8.84094      9.46440      6.35171        -0.000400      0.003423     -0.001676
      5.30456      9.46440      6.35171         0.003556      0.004435     -0.000582
      1.76819      9.46440      2.12703         0.000003      0.003390     -0.001439
      8.84093      9.46440      2.12703         0.001616      0.005595      0.000170
      5.30456      9.46440      2.12703        -0.001753      0.004429     -0.001082
      3.53637      7.87670      6.32234         0.002754     -0.001587      0.001642
     10.60912      7.87670      6.32234        -0.008171     -0.002252      0.001337
      7.07275      7.87670      6.32234         0.006149     -0.003528      0.001478
      3.53637      7.87670      2.09766        -0.002214     -0.004504      0.000827
     10.60912      7.87670      2.09766         0.004856     -0.003785      0.001617
      7.07275      7.87670      2.09766        -0.002509     -0.003499      0.001023
     12.37731      5.78037      6.31414        -0.007279     -0.061797     -0.066000
      8.84093      5.78037      6.31414         0.003556     -0.012548      0.001890
      5.30456      5.78037      6.31414         0.004106      0.017675      0.002376
      1.76819      5.78037      2.08946         0.000234     -0.012617      0.012090
      8.84094      5.78037      2.08946         0.001180      0.012893      0.005157
      5.30456      5.78037      2.08946        -0.001555     -0.002481      0.001380
      3.53637      0.00000      6.35990        -0.000427     -0.012670     -0.005351
     10.60912      0.00000      6.35990        -0.001837      0.007266     -0.000841
      7.07275      0.00000      6.35990         0.001257     -0.000039     -0.002540
      3.53637      0.00000      2.13522        -0.000540      0.007521     -0.001398
     10.60912      0.00000      2.13522         0.000983      0.008418     -0.000319
      7.07275      0.00000      2.13522        -0.000424      0.001035     -0.002143
     12.36959      4.06790      5.84850         0.187871     -0.032093      1.151822
      8.84093      4.06790      5.86695        -0.050219     -0.001915      0.007239
      5.30456      4.06790      5.86695        -0.063333     -0.016372      0.010746
      1.76819      4.06790      1.64227        -0.006622     -0.009773     -0.047256
      8.84093      4.06790      1.64227        -0.009756     -0.006079     -0.045279
      5.30456      4.06790      1.64227         0.016139     -0.004897      0.008727
      3.53637      1.71247      6.80709        -0.002681      0.057047     -0.006213
     10.60912      1.71247      6.80709         0.018351     -0.012761      0.001398
      7.07275      1.71247      6.80709        -0.011338      0.008283     -0.006318
      3.53637      1.71247      2.58241         0.011817     -0.004528     -0.017725
     10.60912      1.71247      2.58241        -0.012286     -0.002895     -0.029499
      7.07275      1.71247      2.58241         0.001032      0.008366     -0.003984
     12.37731      7.49283      5.86695         0.006858     -0.017912      0.009340
      8.84093      7.49283      5.86695        -0.002557      0.017521      0.005400
      5.30456      7.49283      5.86695        -0.005097     -0.003847      0.008929
      1.76819      7.49283      1.64227        -0.002828      0.020948     -0.000169
      8.84093      7.49283      1.64227        -0.002477     -0.001062      0.001568
      5.30456      7.49283      1.64227         0.004750      0.008844      0.005638
      3.53637      9.84826      6.80709        -0.001924     -0.002906     -0.006383
     10.60912      9.84826      6.80709         0.004995     -0.011063     -0.003283
      7.07275      9.84826      6.80709        -0.002247     -0.007959     -0.006593
      3.53637      9.84826      2.58241         0.001853     -0.010987     -0.002745
     10.60912      9.84826      2.58241        -0.000644     -0.012309     -0.005959
      7.07275      9.84826      2.58241        -0.000347     -0.008391     -0.004374
 -----------------------------------------------------------------------------------
    total drift:                               -0.000486      0.000007     -0.000222
```

## Frequencies at the wave vectors that the supercell holds, in THz

(−0.333, −0.333, 0.000): 2.38 2.43 2.60 3.75 3.78 4.17 4.28 4.70 4.88 5.63 5.87 6.50 6.52 6.81 8.61 8.62 10.14 10.34 10.36 10.53 10.85 11.65 12.02 12.04 12.42 12.47 13.02 13.28 13.51 14.41 15.27 15.60 16.74 18.14 22.61 23.88 25.35 25.69 31.98 32.09 32.16 32.27

(0.000, 0.500, 0.000): 2.45 2.53 2.74 2.88 3.02 3.49 3.54 3.76 4.70 4.75 5.76 6.54 6.63 6.80 7.86 8.42 8.55 8.56 8.61 8.79 8.97 9.42 10.49 10.67 12.13 12.29 12.74 14.30 14.46 14.64 14.79 14.92 16.10 17.70 20.90 20.90 23.62 24.54 32.59 32.90 32.92 33.22

(0.333, −0.167, 0.000): 2.64 3.39 3.40 3.78 4.07 4.39 4.86 4.98 5.48 5.79 6.30 6.77 6.93 7.09 8.80 8.82 9.71 9.90 10.06 10.48 10.93 11.20 12.01 12.05 12.39 12.65 13.18 13.33 13.51 14.53 15.47 15.71 16.83 18.23 23.76 24.28 25.61 26.55 31.26 31.32 31.40 31.41

Further known sources of error: the electrons' incomplete convergence; the phonons' missing dipole–dipole term.
